# Searches of neighbouring compositions: Ce3Tl2Zn2O9

DFT here is VASP in r²SCAN+rVV10. “The potential” is a learned interatomic potential.

Tl2Zn2O3, as DFT relaxed it:
P42/m; a 7.991, b 7.991, c 3.457, α 90.0, β 90.0, γ 90.0
Tl 4j 0.770 0.503 0.000
Zn 4j 0.762 0.006 0.000
O 4j 0.879 0.793 0.000
O 2d 0.000 0.500 0.500
Tl has 3 O at 2.48–2.52 Å; Zn has 4 O at 1.95–2.09 Å.

The relaxation of Tl2Zn2O3 on the coarser k-mesh, printed by the script:
step   energy/eV  volume/Å³  force/(eV/Å)  pressure/GPa  cycles
   1   -295.9042    220.712        0.1688         0.478      13
   2   -295.8859    216.325        0.1722         1.908      14
   3  -295.91889    220.742        0.0289         0.057      24
   4  -295.91944    220.725         0.006         0.045      15

VASP's OSZICAR for Tl2Zn2O3, on the final 7×3×3 k-mesh:
       N       E                     dE             d eps       ncg     rms          rms(c)
DAV:   1    -0.296416553266E+03   -0.29642E+03   -0.97000E+00  3160   0.999E+01    0.390E+00
DAV:   2    -0.295894414179E+03    0.52214E+00   -0.38847E+00  3248   0.653E+01    0.740E-01
DAV:   3    -0.295924207757E+03   -0.29794E-01   -0.28359E-01  3512   0.416E+00    0.397E-01
DAV:   4    -0.295923208027E+03    0.99973E-03   -0.11305E-02  3632   0.237E+00    0.244E-01
DAV:   5    -0.295922819282E+03    0.38875E-03   -0.33161E-03  3744   0.158E+00    0.637E-02
DAV:   6    -0.295922782046E+03    0.37236E-04   -0.82131E-04  3640   0.411E-01    0.298E-02
DAV:   7    -0.295922763832E+03    0.18213E-04   -0.16949E-04  2832   0.366E-01    0.125E-02
DAV:   8    -0.295922758434E+03    0.53986E-05   -0.46719E-05  2608   0.266E-01    0.429E-03
DAV:   9    -0.295922755646E+03    0.27879E-05   -0.77562E-06  1632   0.820E-02
   1 F= -.29592276E+03 E0= -.29592276E+03  d E =-.189596E-21

Tl2Zn3O4, as DFT relaxed it:
P21; a 3.295, b 5.270, c 15.752, α 90.0, β 90.5, γ 90.0
Tl 2a 0.528 0.660 0.331
Tl 2a 0.203 0.671 0.566
Zn 2a 0.748 0.172 0.032
Zn 2a 0.240 0.173 0.859
Zn 2a 0.248 0.172 0.208
O 2a 0.736 0.568 0.672
O 2a 0.246 0.047 0.976
O 2a 0.740 0.048 0.803
O 2a 0.748 0.048 0.151
Tl has 2 O at 2.32–2.47 Å; Zn has 4 O at 1.96–2.00 Å.

The relaxation of Tl2Zn3O4 on the coarser k-mesh, printed by the script:
step   energy/eV  volume/Å³  force/(eV/Å)  pressure/GPa  cycles
   1  -330.66842    271.143         0.344         0.434      11
   2  -330.64118    265.755        0.3384          1.69      13
   3  -330.70502     272.45        0.1535        -0.228      14
   4  -330.71368    272.973        0.0455          0.04      14
   5  -330.71426    273.497        0.0153        -0.084      14

VASP's OSZICAR for Tl2Zn3O4, on the final 7×5×2 k-mesh:
       N       E                     dE             d eps       ncg     rms          rms(c)
DAV:   1    -0.330835936789E+03   -0.33084E+03   -0.45822E+00  8960   0.460E+01    0.229E+00
DAV:   2    -0.330725956701E+03    0.10998E+00   -0.71637E-01  8240   0.310E+01    0.806E-01
DAV:   3    -0.330737327811E+03   -0.11371E-01   -0.16676E-01  9272   0.537E+00    0.379E-01
DAV:   4    -0.330737430911E+03   -0.10310E-03   -0.19890E-02  9528   0.341E+00    0.236E-01
DAV:   5    -0.330737303906E+03    0.12701E-03   -0.58509E-03  9064   0.157E+00    0.787E-02
DAV:   6    -0.330737358076E+03   -0.54170E-04   -0.18529E-03  7680   0.115E+00    0.334E-02
DAV:   7    -0.330737359661E+03   -0.15851E-05   -0.47136E-04  8912   0.628E-01    0.182E-02
DAV:   8    -0.330737340085E+03    0.19576E-04   -0.83894E-05  7064   0.173E-01    0.103E-02
DAV:   9    -0.330737327740E+03    0.12345E-04   -0.12801E-05  4616   0.562E-02    0.331E-03
DAV:  10    -0.330737325257E+03    0.24827E-05   -0.53980E-06  3680   0.433E-02
   1 F= -.33073733E+03 E0= -.33073733E+03  d E =-.164435E-27

Tl4ZnO3, as DFT relaxed it:
Pm; a 5.476, b 3.354, c 17.352, α 90.0, β 90.4, γ 90.0
Tl 1a 0.632 0.000 0.233
Tl 1a 0.133 0.000 0.731
Tl 1a 0.632 0.000 0.422
Tl 1b 0.129 0.500 0.946
Tl 1b 0.624 0.500 0.636
Tl 1a 0.634 0.000 0.843
Tl 1b 0.131 0.500 0.135
Tl 1b 0.122 0.500 0.524
Zn 1b 0.135 0.500 0.326
Zn 1a 0.632 0.000 0.042
O 1b 0.483 0.500 0.327
O 1b 0.807 0.500 0.758
O 1a 0.968 0.000 0.328
O 1a 0.980 0.000 0.041
O 1b 0.465 0.500 0.040
O 1a 0.950 0.000 0.609
Tl has 2 or 3 O at 2.34–2.50 Å; Zn has 3 O at 1.91 Å.

The relaxation of Tl4ZnO3 on the coarser k-mesh, printed by the script:
step   energy/eV  volume/Å³  force/(eV/Å)  pressure/GPa  cycles
   1  -486.37085    314.171        0.2525         1.073      10
   2  -486.37339    320.478        0.2451         0.527      14
   3  -486.40151    320.354        0.0882        -0.179      13
   4  -486.40454    318.049        0.0322         0.061      13
   5  -486.40547     318.75        0.0064         0.045      14

VASP's OSZICAR for Tl4ZnO3, on the final 7×4×2 k-mesh:
       N       E                     dE             d eps       ncg     rms          rms(c)
DAV:   1    -0.486496772817E+03   -0.48650E+03   -0.43495E+00  9960   0.310E+01    0.211E+00
DAV:   2    -0.486414235909E+03    0.82537E-01   -0.73851E-01 10328   0.201E+01    0.758E-01
DAV:   3    -0.486423098574E+03   -0.88627E-02   -0.12139E-01 10304   0.353E+00    0.419E-01
DAV:   4    -0.486423585095E+03   -0.48652E-03   -0.13250E-02 12336   0.174E+00    0.230E-01
DAV:   5    -0.486423969756E+03   -0.38466E-03   -0.35430E-03 10880   0.443E-01    0.101E-01
DAV:   6    -0.486423922331E+03    0.47425E-04   -0.97050E-04 11160   0.570E-01    0.383E-02
DAV:   7    -0.486423908682E+03    0.13649E-04   -0.26997E-04 10200   0.188E-01    0.221E-02
DAV:   8    -0.486423904862E+03    0.38204E-05   -0.62855E-05  7416   0.847E-02    0.758E-03
DAV:   9    -0.486423907305E+03   -0.24438E-05   -0.16121E-05  6384   0.398E-02
   1 F= -.48642391E+03 E0= -.48642391E+03  d E =-.215157E-74

CeTl2O3, as DFT relaxed it:
C2/m; a 19.907, b 3.682, c 6.424, α 90.0, β 105.6, γ 90.0
Ce 4i 0.272 0.000 0.761
Tl 4i 0.435 0.500 0.762
Tl 4i 0.091 0.500 0.713
O 4i 0.194 0.000 0.422
O 4i 0.387 0.000 0.914
O 4i 0.217 0.500 0.849
Ce has 7 O at 2.23–2.46 Å; Tl has 2 or 3 O at 2.32–2.53 Å.

The relaxation of CeTl2O3 on the coarser k-mesh, printed by the script:
step   energy/eV  volume/Å³  force/(eV/Å)  pressure/GPa  cycles
   1  -332.21021    221.993        0.1753         2.158      15
   2  -332.22573    226.457        0.1813          1.08      32
   3  -332.24369    226.553        0.0195         0.082      16
   4  -332.24393     226.72         0.005         0.001      14

VASP's OSZICAR for CeTl2O3, on the final 6×4×3 k-mesh:
       N       E                     dE             d eps       ncg     rms          rms(c)
DAV:   1    -0.332482333067E+03   -0.33248E+03   -0.27683E+00  6959   0.207E+01    0.814E+00
DAV:   2    -0.332231902094E+03    0.25043E+00   -0.80061E-01  6538   0.107E+01    0.786E+00
DAV:   3    -0.332245591410E+03   -0.13689E-01   -0.22612E-01  8273   0.228E+00    0.723E+00
DAV:   4    -0.332264040538E+03   -0.18449E-01   -0.22622E-01  8924   0.426E+00    0.221E+00
DAV:   5    -0.332249291527E+03    0.14749E-01   -0.56338E-02  7990   0.248E+00    0.865E-01
DAV:   6    -0.332241044877E+03    0.82467E-02   -0.18910E-02  8836   0.121E+00    0.150E+00
DAV:   7    -0.332236386289E+03    0.46586E-02   -0.29742E-02  8844   0.142E+00    0.530E-01
DAV:   8    -0.332236493029E+03   -0.10674E-03   -0.32895E-03  8452   0.417E-01    0.251E-01
DAV:   9    -0.332236482550E+03    0.10480E-04   -0.38925E-04  8997   0.182E-01    0.220E-01
DAV:  10    -0.332236490967E+03   -0.84174E-05   -0.20323E-04  8364   0.811E-02    0.193E-01
DAV:  11    -0.332236473716E+03    0.17251E-04   -0.71812E-05  6069   0.854E-02    0.201E-01
DAV:  12    -0.332236473903E+03   -0.18641E-06   -0.49251E-05  6536   0.488E-02    0.595E-02
DAV:  13    -0.332236472708E+03    0.11941E-05   -0.54425E-06  3544   0.227E-02
   1 F= -.33223647E+03 E0= -.33223647E+03  d E =-.993853E-41

The lowest states of the two searches for Tl2Zn2O3, in the potential:
group  atoms  Å³/atom  meV/atom
P42/m     14    15.77       0.0
C2         7    16.50      29.6
P1        28    16.56      30.1
Pc        42    16.70      31.3
P1        28    16.23      35.6
P1        21    16.37      37.5
P1        21    16.30      38.6
P1        28    17.45      46.1
P1        28    17.44      46.7
P1        28    17.30      55.3
Cm        28    17.72      55.8
P-1       14    17.72      57.9

The lowest of them:
P42/m; a 8.009, b 8.009, c 3.441, α 90.0, β 90.0, γ 90.0
Tl 4j 0.770 0.509 0.000
Zn 4j 0.760 0.004 0.000
O 4j 0.879 0.792 0.000
O 2d 0.000 0.500 0.500
Tl has 3 O at 2.43–2.52 Å; Zn has 4 O at 1.94–2.08 Å.

The lowest states of the two searches for Tl2ZnO2, in the potential:
group  atoms  Å³/atom  meV/atom
P21       20    18.52       0.0
Pca21     20    18.51       6.5
P21/c     20    18.46       8.0
P1        15    18.04       8.3
Cm        15    18.38       8.7
Pca21     20    18.27      10.0
P1        40    19.20      11.7
Cm        10    18.16      12.0
P1        10    18.08      12.2
P1        40    18.73      13.7
Cmc21     10    18.17      15.8
Cmc21     20    18.17      16.6

The lowest of them:
P21; a 6.286, b 5.756, c 10.298, α 90.0, β 96.2, γ 90.0
Tl 2a 0.473 0.468 0.899
Tl 2a 0.009 0.626 0.107
Tl 2a 0.955 0.636 0.744
Tl 2a 0.533 0.456 0.268
Zn 2a 0.354 0.824 0.438
Zn 2a 0.843 0.827 0.452
O 2a 0.700 0.303 0.760
O 2a 0.794 0.809 0.255
O 2a 0.394 0.492 0.480
O 2a 0.891 0.512 0.524
Tl has 2 or 3 O at 2.33–2.62 Å; Zn has 4 O at 1.96–2.04 Å.

The lowest states of the two searches for Tl4ZnO3, in the potential:
group  atoms  Å³/atom  meV/atom
Pm        16    19.64       0.0
P21/m     16    19.64       0.3
P1        24    20.46       2.4
Cm        24    20.55       3.1
P1        32    19.68       4.5
P21       16    21.50       5.0
P1        24    20.16       5.9
P1        24    20.01       6.0
P1        24    20.13       6.8
Cm        16    19.67       7.2
P1        24    20.16       7.4
P1        32    19.66       8.2

The lowest of them:
P1; a 3.334, b 5.435, c 17.339, α 89.6, β 90.0, γ 90.0
Tl 0.031 0.634 0.766
Tl 0.029 0.134 0.269
Tl 0.030 0.636 0.577
Tl 0.533 0.127 0.055
Tl 0.529 0.622 0.364
Tl 0.030 0.632 0.158
Tl 0.533 0.132 0.866
Tl 0.529 0.126 0.474
Zn 0.530 0.137 0.674
Zn 0.034 0.630 0.958
O 0.530 0.488 0.672
O 0.530 0.806 0.243
O 0.030 0.965 0.672
O 0.033 0.982 0.959
O 0.534 0.458 0.961
O 0.029 0.948 0.390
Tl has 2 or 3 O at 2.32–2.49 Å; Zn has 3 O at 1.91 Å.

The lowest states of the two searches for Tl2Zn3O4, in the potential:
group  atoms  Å³/atom  meV/atom
P21       18    15.06       0.0
Pc        18    15.12       1.6
P1        18    15.14       5.2
P1        18    15.19       6.5
P1        18    15.22       8.9
P21       18    15.16       9.1
C2         9    15.41      16.7
P1        27    15.48      16.7
Cc        18    15.65      17.7
P1        18    14.94      20.6
P1        27    15.26      23.0
P1        18    15.15      25.8

The lowest of them:
P21; a 3.289, b 5.267, c 15.656, α 90.0, β 91.1, γ 90.0
Tl 2a 0.502 0.657 0.337
Tl 2a 0.188 0.669 0.565
Zn 2a 0.749 0.173 0.032
Zn 2a 0.230 0.174 0.856
Zn 2a 0.260 0.171 0.210
O 2a 0.723 0.567 0.669
O 2a 0.244 0.050 0.974
O 2a 0.727 0.049 0.799
O 2a 0.756 0.050 0.151
Tl has 2 O at 2.28–2.44 Å; Zn has 4 O at 1.97–2.00 Å.

The lowest states of the two searches for CeTl2O3, in the potential:
group  atoms  Å³/atom  meV/atom
C2/m      12    18.50       0.0
Pnma      24    18.65       4.3
Pnma      24    18.64       4.3
P-1       24    19.00       9.6
P1        24    18.51      12.8
P1        24    18.50      12.8
P31m      18    18.70      14.7
C2/m      12    18.68      15.9
C2/m      12    18.68      15.9
P21/m     12    19.51      19.3
P21/m     24    18.16      21.1
Pmn21     24    18.46      22.4

The lowest of them:
C2/m; a 19.814, b 3.660, c 6.361, α 90.0, β 105.7, γ 90.0
Ce 4i 0.272 0.000 0.761
Tl 4i 0.435 0.500 0.762
Tl 4i 0.090 0.500 0.713
O 4i 0.195 0.000 0.421
O 4i 0.387 0.000 0.913
O 4i 0.217 0.500 0.850
Ce has 7 O at 2.22–2.42 Å; Tl has 2 or 3 O at 2.30–2.52 Å.

The lowest states of the two searches for Ce2Tl2O5, in the potential:
group  atoms  Å³/atom  meV/atom
P21/m     18    17.16       0.0
P21/m     18    17.16       0.0
P21/m     18    17.70       0.2
P-1       18    17.39      10.1
P-1       18    17.40      10.1
P21/m     18    17.06      11.8
C2/m      18    17.39      15.5
P21/m     18    17.16      17.2
P-1       18    17.16      17.2
C2/m      18    19.59      18.1
P21/m     18    17.49      26.4
P1        18    18.34      28.0

The lowest of them:
P21/m; a 9.294, b 3.632, c 9.336, α 90.0, β 101.4, γ 90.0
Ce 2e 0.985 0.250 0.317
Ce 2e 0.674 0.250 0.519
Tl 2e 0.190 0.750 0.068
Tl 2e 0.399 0.250 0.840
O 2e 0.762 0.750 0.665
O 2e 0.962 0.750 0.156
O 2e 0.075 0.750 0.449
O 2e 0.256 0.750 0.703
O 2e 0.454 0.250 0.592
Ce has 7 O at 2.21–2.36 Å; Tl has 1 or 3 O at 2.42–2.48 Å.

The lowest states of the two searches for Ce3Tl2O7, in the potential:
group  atoms  Å³/atom  meV/atom
P-1       24    16.52       0.0
C2/m      24    16.50      11.9
Cm        24    16.48      14.2
C2/m      24    16.41      22.7
C2221     24    16.27      31.7
C2221     24    16.27      31.7
C222      24    16.59      37.5
C222      24    16.59      37.5
C2/c      24    16.34      42.9
Cmc21     24    15.95      60.8
P-1       48    16.97      72.7
P1        48    17.05      72.9

The lowest of them:
P-1; a 3.672, b 7.890, c 13.945, α 82.0, β 82.5, γ 90.0
Ce 2i 0.495 0.747 0.509
Ce 2i 0.097 0.561 0.304
Ce 2i 0.096 0.035 0.305
Tl 2i 0.698 0.854 0.101
Tl 2i 0.295 0.649 0.912
O 2i 0.453 0.470 0.595
O 2i 0.043 0.771 0.413
O 2i 0.357 0.883 0.789
O 2i 0.140 0.820 0.217
O 2i 0.357 0.476 0.789
O 2i 0.941 0.721 0.618
O 2i 0.453 0.983 0.595
Ce has 7 or 8 O at 2.22–2.39 Å; Tl has 2 or 4 O at 2.33–2.83 Å.

The lowest of them:
Pmmn (origin choice 1); a 3.734, b 4.025, c 16.526, α 90.0, β 90.0, γ 90.0
Ce 2a 0.500 0.500 0.254
Ce 2a 0.000 0.000 0.420
Zn 2a 0.000 0.000 0.143
Zn 2b 0.500 0.000 0.969
O 2b 0.000 0.500 0.491
O 2b 0.500 0.000 0.189
O 2b 0.000 0.500 0.159
O 2b 0.500 0.000 0.347
O 2b 0.000 0.500 0.328
O 2a 0.500 0.500 0.978
Ce has 8 O at 2.23–2.52 Å; Zn has 5 O at 2.00–2.12 Å.

The lowest states of the two searches for CeTlO3, in the potential:
group   atoms  Å³/atom  meV/atom
P-3m1      10    14.91       0.0
P-3m1      10    14.91       0.0
I4/mmm     10    15.40       5.8
I4/mmm     10    15.40       5.8
Cm         30    15.50      21.9
R3m        20    15.35      24.2
Cm         20    15.35      24.2
P3m1       20    15.36      24.8
R3m        20    15.80      29.9
P1         30    14.93      36.8
Pm         20    15.34      38.1
Cm         20    15.44      38.8

The lowest of them:
P-3m1; a 3.788, b 3.788, c 11.997, α 90.0, β 90.0, γ 120.0
Ce 2d 0.667 0.333 0.870
Tl 2c 0.000 0.000 0.614
O 2c 0.000 0.000 0.806
O 2d 0.333 0.667 0.936
O 2d 0.667 0.333 0.666
Ce has 8 O at 2.32–2.45 Å; Tl has 4 O at 2.27–2.30 Å; Tl–Tl contacts of 2.74 Å.

The lowest of them:
Cm; a 12.858, b 3.627, c 10.909, α 90.0, β 100.8, γ 90.0
Ce 2a 0.493 0.000 0.900
Ce 2a 0.191 0.000 0.741
Ce 2a 0.394 0.500 0.597
Tl 2a 0.095 0.500 0.437
Tl 2a 0.306 0.000 0.274
Zn 2a 0.295 0.500 0.000
Zn 2a 0.024 0.000 0.200
O 2a 0.367 0.000 0.717
O 2a 0.167 0.500 0.857
O 2a 0.478 0.000 0.257
O 2a 0.277 0.500 0.170
O 2a 0.014 0.000 0.023
O 2a 0.018 0.000 0.778
O 2a 0.151 0.000 0.336
O 2a 0.373 0.000 0.474
O 2a 0.057 0.000 0.548
O 2a 0.219 0.500 0.620
O 2a 0.329 0.000 0.944
Ce has 7 or 8 O at 2.24–2.56 Å; Tl has 5 or 6 O at 2.14–2.31 Å; Zn has 4 O at 1.91–2.04 Å.
